# Thermodynamic integration for F3-1: Hf8GaMo4

Its self-consistent runs, the preliminary ones and those for corrections included. Energies and band edges depend on the cutoff and k-points, and different programs and functionals share no zero
| Program | Functional | Cutoff (eV) | Cell | Å³/atom | k-points | Energy (eV) | Pressure (GPa) | Largest force (eV/Å) |
| --- | --- | --- | --- | --- | --- | --- | --- | --- |
| VASP | r2scan+rvv10 | 600 | Hf8Mo4Ga1 | 19.238 | 55 | −499.33674 | 0.047 | 0.0640 |
| VASP | r2scan+rvv10 | 600 | Hf16Mo8Ga2 | 22.928 | 22 | −976.52785 | −5.259 | 3.9013 |
| VASP | r2scan+rvv10 | 600 | Hf16Mo8Ga2 | 18.930 | 21 | −996.16314 | 4.284 | 2.7137 |
| VASP | r2scan+rvv10 | 600 | Hf16Mo8Ga2 | 20.976 | 26 | −977.14554 | 1.705 | 6.5258 |
| VASP | r2scan+rvv10 | 600 | Hf16Mo8Ga2 | 20.480 | 26 | −988.71782 | −1.162 | 4.9991 |
| VASP | r2scan+rvv10 | 600 | Hf16Mo8Ga2 | 22.033 | 22 | −978.08647 | −2.457 | 6.0512 |
| VASP | r2scan+rvv10 | 600 | Hf16Mo8Ga2 | 20.423 | 21 | −990.35975 | −0.954 | 4.0118 |
| VASP | r2scan+rvv10 | 600 | Hf16Mo8Ga2 | 21.297 | 26 | −988.12137 | −7.965 | 3.2458 |
| VASP | r2scan+rvv10 | 600 | Hf16Mo8Ga2 | 19.912 | 26 | −992.28676 | 0.571 | 3.4106 |
| VASP | r2scan+rvv10 | 600 | Hf16Mo8Ga2 | 22.455 | 22 | −975.95218 | −3.885 | 5.3093 |
| VASP | r2scan+rvv10 | 600 | Hf16Mo8Ga2 | 20.363 | 21 | −994.23106 | −5.052 | 2.8793 |
| VASP | r2scan+rvv10 | 600 | Hf16Mo8Ga2 | 19.632 | 26 | −996.75342 | −1.544 | 2.4710 |
| VASP | r2scan+rvv10 | 600 | Hf16Mo8Ga2 | 19.727 | 26 | −992.25008 | 1.440 | 4.4138 |
| VASP | r2scan+rvv10 | 600 | Hf16Mo8Ga2 | 19.359 | 22 | −995.52690 | 0.859 | 2.6460 |
| VASP | r2scan+rvv10 | 600 | Hf16Mo8Ga2 | 22.335 | 21 | −970.39379 | −1.053 | 5.7735 |
| VASP | r2scan+rvv10 | 600 | Hf16Mo8Ga2 | 20.536 | 26 | −994.20856 | −6.273 | 2.4384 |
| VASP | r2scan+rvv10 | 600 | Hf16Mo8Ga2 | 23.289 | 26 | −975.31517 | −5.922 | 3.1497 |
| VASP | r2scan+rvv10 | 600 | Hf16Mo8Ga2 | 22.108 | 22 | −977.33711 | −3.748 | 6.2785 |
| VASP | r2scan+rvv10 | 600 | Hf16Mo8Ga2 | 22.988 | 21 | −976.09058 | −8.006 | 3.0183 |
